# A search for the first reaction for F1-1: NaInAgHgO2

Its self-consistent runs, the preliminary ones and those for corrections included. Energies and band edges depend on the cutoff and k-points, and different programs and functionals share no zero
| Program | Functional | Cutoff (eV) | Cell | Å³/atom | k-points | Energy (eV) | Pressure (GPa) | Largest force (eV/Å) |
| --- | --- | --- | --- | --- | --- | --- | --- | --- |
| VASP | r2scan+rvv10 (spin) | 500 | Ag6Hg2 | 18.303 | 9 | −209.60367 |  | 0.0257 |
| VASP | r2scan+rvv10 | 600 | Ag6Hg2 | 17.900 | 12 | −210.14718 | 0.044 | 0.0015 |
| VASP | r2scan+rvv10 (spin) | 500 | Ag6Hg2 | 17.900 | 24 | −209.84888 |  | 0.0393 |
| VASP | r2scan+rvv10 | 500 | Ag6Hg2 | 17.900 | 24 | −209.84888 |  | 0.0334 |
| VASP | r2scan+rvv10 | 600 | Ag6Hg2 | 17.900 | 40 | −209.99710 | 0.100 | 0.0469 |
| VASP | r2scan+rvv10 (spin) | 500 | Na1In1O2 | 12.319 | 16 | −44.80788 |  | 0.0044 |
| VASP | r2scan+rvv10 | 600 | Na1In1O2 | 12.191 | 10 | −44.80695 | 0.008 | 0.0066 |
| VASP | r2scan+rvv10 | 600 | Na1In1O2 | 12.191 | 58 | −44.80819 | 0.013 | 0.0074 |
| VASP | r2scan+rvv10 (spin) | 500 | In16O24 | 13.093 | 4 | −570.43758 |  | 0.0326 |
| VASP | r2scan+rvv10 | 600 | In16O24 | 13.003 | 3 | −570.41631 | 0.024 | 0.0049 |
| VASP | r2scan+rvv10 | 600 | In16O24 | 13.003 | 8 | −570.43170 | 0.063 | 0.0039 |
| VASP | r2scan+rvv10 (spin) | 500 | Na1In1S2 | 21.059 | 10 | −45.67285 |  | 0.0413 |
| VASP | r2scan+rvv10 | 600 | Na1In1S2 | 20.640 | 8 | −45.62071 | 0.138 | 0.0192 |
| VASP | r2scan+rvv10 | 600 | Na1In1S2 | 20.640 | 35 | −45.68149 | 0.060 | 0.0417 |
| VASP | r2scan+rvv10 (spin) | 500 | Na4S2O8 | 12.435 | 12 | −103.03082 |  | 0.0555 |
| VASP | r2scan+rvv10 | 600 | Na4S2O8 | 12.143 | 7 | −103.09043 | 0.019 | 0.0029 |
| VASP | r2scan+rvv10 | 600 | Na4S2O8 | 12.143 | 28 | −103.09106 | 0.051 | 0.0028 |
| VASP | r2scan+rvv10 (spin) | 500 | Ag8Hg3 | 18.449 | 12 | −296.10036 |  | 0.0938 |
| VASP | r2scan+rvv10 | 600 | Ag8Hg3 | 17.993 | 18 | −296.23884 | −0.061 | 0.0086 |
| VASP | r2scan+rvv10 (spin) | 500 | Ag8Hg3 | 17.993 | 41 | −295.89246 |  | 0.0795 |
| VASP | r2scan+rvv10 | 500 | Ag8Hg3 | 17.993 | 41 | −295.89245 |  | 0.0801 |
| VASP | r2scan+rvv10 | 600 | Ag8Hg3 | 17.993 | 69 | −296.16126 | 0.293 | 0.0738 |
| VASP | r2scan+rvv10 | 600 | Ag8Hg3 | 18.036 | 69 | −296.21781 | 0.015 | 0.0022 |
| VASP | r2scan+rvv10 (spin) | 500 | Na4S2O8 | 12.257 | 12 | −102.99375 |  | 0.0629 |
| VASP | r2scan+rvv10 | 600 | Na4S2O8 | 11.965 | 8 | −103.06006 | 0.069 | 0.0052 |
| VASP | r2scan+rvv10 | 600 | Na4S2O8 | 11.965 | 32 | −103.06058 | 0.066 | 0.0066 |
| VASP | r2scan+rvv10 (spin) | 500 | Ag4Hg1 | 18.189 | 11 | −123.69306 |  | 0.0920 |
| VASP | r2scan+rvv10 | 600 | Ag4Hg1 | 17.770 | 18 | −123.72360 | 0.009 | 0.0055 |
| VASP | r2scan+rvv10 (spin) | 500 | Ag4Hg1 | 17.770 | 42 | −123.62653 |  | 0.0154 |
| VASP | r2scan+rvv10 | 500 | Ag4Hg1 | 17.770 | 42 | −123.62653 |  | 0.0163 |
| VASP | r2scan+rvv10 | 600 | Ag4Hg1 | 17.770 | 75 | −123.74659 | −0.081 | 0.0126 |
